# The removal of one atom for F1: Mn2Si3S9O

Its self-consistent runs, the preliminary ones and those for corrections included. Energies and band edges depend on the cutoff and k-points, and different programs and functionals share no zero
| Program | Functional | Cutoff (eV) | Cell | Å³/atom | k-points | Energy (eV) | Pressure (GPa) | Largest force (eV/Å) |
| --- | --- | --- | --- | --- | --- | --- | --- | --- |
| VASP | r2scan+rvv10 (spin) | 600 | Mn2Si3O1S8 | 25.328 | 7 | −138.56494 | −5.797 | 1.7589 |
| VASP | r2scan+rvv10 (spin) | 600 | Mn2Si3O1S8 | 25.328 | 7 | −138.56494 | −5.794 | 1.7588 |
| VASP | r2scan+rvv10 (spin) | 600 | Mn2Si3O1S8 | 23.329 | 7 | −139.46077 | −0.044 | 0.0334 |
| VASP | r2scan+rvv10 (spin) | 600 | Mn2Si3O1S8 | 25.288 | 7 | −138.67175 | −5.571 | 1.4689 |
| VASP | r2scan+rvv10 (spin) | 600 | Mn2Si3O1S8 | 25.288 | 7 | −138.67175 | −5.567 | 1.4689 |
| VASP | r2scan+rvv10 (spin) | 600 | Mn2Si3O1S8 | 23.331 | 7 | −139.46071 | −0.057 | 0.0321 |
| VASP | r2scan+rvv10 (spin) | 600 | Mn2Si3O1S8 | 23.335 | 7 | −139.46092 | −0.003 | 0.0060 |
| VASP | r2scan+rvv10 (spin) | 600 | Mn2Si3O1S8 | 23.358 | 7 | −139.46048 | −0.017 | 0.0393 |
| VASP | r2scan+rvv10 (spin) | 600 | Mn2Si3O1S8 | 23.333 | 7 | −139.46093 | 0.002 | 0.0046 |
| VASP | r2scan+rvv10 (spin) | 600 | Mn2Si3O1S8 | 23.333 | 19 | −139.46965 | 0.072 | 0.0135 |
| VASP | r2scan+rvv10 (spin) | 600 | Mn2Si3O1S9 | 22.751 | 7 | −147.94536 | −0.014 | 0.0121 |
| VASP | r2scan+rvv10 (spin) | 600 | Mn2Si3O1S9 | 22.751 | 19 | −147.94737 | 0.072 | 0.0130 |
| VASP | r2scan+rvv10 (spin) | 600 | Mn2Si3O1S9 | 22.721 | 7 | −147.94499 | 0.008 | 0.0345 |
| VASP | r2scan+rvv10 (spin) | 600 | Mn2Si3O1S9 | 22.721 | 19 | −147.94693 | 0.077 | 0.0330 |
